# Thermal expansion and heat capacity: Os5Pd3, polymorph S4

Os5Pd3 is treated as an alloy, with no charges.

Thermal expansion and heat capacity of polymorph S4, from harmonic phonons in the learned potential
| At 300 K | Value | Error bar | The bar covers |
| --- | --- | --- | --- |
| Volume expansion, first order (10⁻⁶/K) | 19.9 | ±1.2 | supercell, mesh and strain; the two theories; the overall force ratio to DFT |
| Volume expansion, quasi-harmonic over volume (10⁻⁶/K) | 20.9 | ±1.2 | the two theories; the fit's range; the overall force ratio to DFT |
| Grüneisen parameter, αBV/Cv | 2.15 | ±0.16 | supercell, mesh and strain; the two theories; the overall force ratio to DFT |
| Cp (J/(K mol of atoms)) | 23.97 | ±0.04 | supercell, mesh and strain; the expansion's bar |
| Vibrational entropy (J/(K mol of atoms)) | 32.97 | ±0.25 | supercell, mesh and strain; the overall force ratio to DFT |
| Static bulk modulus (GPa) | 297.7 | ±6.1 | supercell, mesh and strain; the overall force ratio to DFT |
| Bulk modulus, quasi-harmonic over volume (GPa) | 284.6 | ±5.9 | the fit's range; the overall force ratio to DFT |
| Cp (J/(g K)) | 0.151 | ±0.001 | supercell, mesh and strain; the expansion's bar |
| Debye temperature of the hot limit, from the mean square frequency (K) | 309 | not calculated | nothing |

Linear expansion of S4 at 300 K, to first order (10⁻⁶/K)
| Run | Along a | Along b | Along c | Least principal value | Middle | Greatest |
| --- | --- | --- | --- | --- | --- | --- |
| Main | 5.8 | 5.8 | 8.3 | 5.8 | 5.8 | 8.3 |
| Repeated with other settings | 5.8 | 5.8 | 8.3 | 5.8 | 5.8 | 8.3 |

Against temperature
| T (K) | Volume expansion, first order (10⁻⁶/K) | Volume expansion, quasi-harmonic over volume (10⁻⁶/K) | Cp, first order (J/(g K)) | Bulk modulus, quasi-harmonic over volume (GPa) |
| --- | --- | --- | --- | --- |
| 100 | 13.6 | 13.9 | 0.102 | 293.0 |
| 200 | 18.7 | 19.3 | 0.141 | 288.9 |
| 300 | 19.9 | 20.9 | 0.151 | 284.6 |
| 400 | 20.4 | 21.8 | 0.155 | 280.2 |
| 600 | 20.7 | 23.0 | 0.159 | 271.3 |
| 900 | 20.9 | 24.5 | 0.162 | 257.6 |

Sources of the error bar on the first-order volume expansion of S4, added in quadrature
| Source | Arithmetic | Change (10⁻⁶/K) |
| --- | --- | --- |
| supercell, mesh and strain | 19.92 − 19.95 | −0.03 |
| the two theories | 20.95 − 19.95 | 1.00 |
| the overall force ratio to DFT | 19.95 × (0.98²/0.93 − 1) | 0.65 |

Limits and warnings
No bar covers anharmonicity beyond the quasi-harmonic level or the functional's error. The test against DFT enters only as overall ratios of the forces in a fixed cell, and strains nothing, so the potential's error can be far over these bars, most of all in the bulk modulus.
Values above room temperature assume that the phase survives. The electrons' heat capacity is left out.

Wall time and hardware
The relaxation and the phonons at rest, under strain and at each volume, with their tests, in the learned potential, for S4 (16 atoms in the cell): 215 s on one H100 and 20 CPU cores, both shared with up to five other calculations.
